# A pull to the peak of the stress for S1: Zr2Si3Se9O

Its self-consistent runs, the preliminary ones and those for corrections included. Energies and band edges depend on the cutoff and k-points, and different programs and functionals share no zero. A gap that is reported also takes in k-points off these meshes
| Program | Functional | Cutoff (eV) | Cell | Å³/atom | k-points | Energy (eV) | Band edges on its mesh (eV) | Pressure (GPa) | Largest force (eV/Å) |
| --- | --- | --- | --- | --- | --- | --- | --- | --- | --- |
| Our DFT code | r2scan+rvv10 | 500 | Zr6Si9O3Se27 | 25.937 | 9 | −180530.76153 | 6.3997 6.9446 | −0.000 | 0.0020 |
| Our DFT code | r2scan+rvv10 | 500 | Zr6Si9O3Se27 | 25.937 | 34 | −180530.76474 | 6.3991 6.9448 | −0.003 | 0.0041 |
| Our DFT code | r2scan+rvv10 | 500 | Zr6Si9O3Se27 | 25.937 | 16 | −180530.76612 | 6.3980 6.9647 | −0.004 | 0.0055 |
| Our DFT code | r2scan+rvv10 | 500 | Zr6Si9O3Se27 | 26.050 | 14 | −180530.75250 | 6.3702 6.8844 | 0.060 | 0.0004 |
| Our DFT code | r2scan+rvv10 | 500 | Zr6Si9O3Se27 | 26.362 | 14 | −180530.74603 | 6.2079 6.7509 | −0.167 | 0.0010 |
| Our DFT code | r2scan+rvv10 | 500 | Zr6Si9O3Se27 | 26.249 | 14 | −180530.73010 | 6.2008 6.8150 | −0.401 | 0.0013 |
| Our DFT code | r2scan+rvv10 | 500 | Zr6Si9O3Se27 | 26.049 | 14 | −180530.74592 | 6.3703 6.8887 | 0.048 | 0.0019 |
| Our DFT code | r2scan+rvv10 | 500 | Zr6Si9O3Se27 | 26.075 | 14 | −180530.75584 | 6.3378 6.8789 | −0.050 | 0.0018 |
| Our DFT code | r2scan+rvv10 | 500 | Zr6Si9O3Se27 | 26.078 | 14 | −180530.75583 | 6.3367 6.8774 | −0.047 | 0.0019 |
| Our DFT code | r2scan+rvv10 | 500 | Zr6Si9O3Se27 | 26.487 | 14 | −180530.68127 | 6.1579 6.6854 | −0.113 | 0.0015 |
| Our DFT code | r2scan+rvv10 | 500 | Zr6Si9O3Se27 | 26.822 | 14 | −180530.67440 | 6.0187 6.5387 | −0.203 | 0.0013 |
| Our DFT code | r2scan+rvv10 | 500 | Zr6Si9O3Se27 | 26.597 | 14 | −180530.68270 | 6.1083 6.6380 | −0.163 | 0.0019 |
| Our DFT code | r2scan+rvv10 | 500 | Zr6Si9O3Se27 | 26.592 | 14 | −180530.68272 | 6.1094 6.6401 | −0.165 | 0.0006 |
| Our DFT code | r2scan+rvv10 | 500 | Zr6Si9O3Se27 | 26.593 | 14 | −180530.68272 | 6.1087 6.6399 | −0.167 | 0.0013 |
| Our DFT code | r2scan+rvv10 | 500 | Zr6Si9O3Se27 | 27.257 | 14 | −180530.49629 | 5.8311 6.3509 | −0.148 | 0.0007 |
| Our DFT code | r2scan+rvv10 | 500 | Zr6Si9O3Se27 | 27.473 | 14 | −180530.50035 | 5.7274 6.2680 | −0.272 | 0.0011 |
| Our DFT code | r2scan+rvv10 | 500 | Zr6Si9O3Se27 | 27.475 | 14 | −180530.50118 | 5.7326 6.2654 | −0.245 | 0.0008 |
| Our DFT code | r2scan+rvv10 | 500 | Zr6Si9O3Se27 | 27.490 | 14 | −180530.50139 | 5.7308 6.2586 | −0.229 | 0.0007 |
| Our DFT code | r2scan+rvv10 | 500 | Zr6Si9O3Se27 | 28.378 | 14 | −180530.37409 | 5.3859 5.9246 | 0.013 | 0.0007 |
| Our DFT code | r2scan+rvv10 | 500 | Zr6Si9O3Se27 | 28.581 | 14 | −180530.39831 | 5.3061 5.8477 | −0.044 | 0.0009 |
| Our DFT code | r2scan+rvv10 | 500 | Zr6Si9O3Se27 | 28.664 | 14 | −180530.41766 | 5.2666 5.8186 | −0.100 | 0.0005 |
| Our DFT code | r2scan+rvv10 | 500 | Zr6Si9O3Se27 | 28.570 | 14 | −180530.41960 | 5.3000 5.8545 | −0.074 | 0.0014 |
| Our DFT code | r2scan+rvv10 | 500 | Zr6Si9O3Se27 | 28.513 | 14 | −180530.41993 | 5.3210 5.8767 | −0.058 | 0.0007 |
| Our DFT code | r2scan+rvv10 | 500 | Zr6Si9O3Se27 | 27.043 | 14 | −180530.59908 | 5.9151 6.4437 | −0.232 | 0.0013 |
| Our DFT code | r2scan+rvv10 | 500 | Zr6Si9O3Se27 | 27.007 | 14 | −180530.59919 | 5.9326 6.4576 | −0.208 | 0.0011 |
| Our DFT code | r2scan+rvv10 | 500 | Zr6Si9O3Se27 | 27.010 | 14 | −180530.59922 | 5.9304 6.4571 | −0.215 | 0.0016 |
| Our DFT code | r2scan+rvv10 | 500 | Zr6Si9O3Se27 | 27.007 | 14 | −180530.59922 | 5.9307 6.4582 | −0.217 | 0.0006 |
| Our DFT code | r2scan+rvv10 | 500 | Zr6Si9O3Se27 | 27.935 | 14 | −180530.42063 | 5.5573 6.0922 | −0.054 | 0.0010 |
| Our DFT code | r2scan+rvv10 | 500 | Zr6Si9O3Se27 | 28.113 | 14 | −180530.42990 | 5.4865 6.0231 | −0.084 | 0.0006 |
| Our DFT code | r2scan+rvv10 | 500 | Zr6Si9O3Se27 | 28.368 | 14 | −180530.44206 | 5.3828 5.9253 | −0.142 | 0.0006 |
| Our DFT code | r2scan+rvv10 | 500 | Zr6Si9O3Se27 | 28.264 | 14 | −180530.44571 | 5.4222 5.9658 | −0.110 | 0.0006 |
| Our DFT code | r2scan+rvv10 | 500 | Zr6Si9O3Se27 | 28.154 | 14 | −180530.44722 | 5.4645 6.0090 | −0.072 | 0.0006 |
| Our DFT code | r2scan+rvv10 | 500 | Zr6Si9O3Se27 | 28.156 | 14 | −180530.44720 | 5.4638 6.0081 | −0.073 | 0.0006 |
| Our DFT code | r2scan+rvv10 | 500 | Zr6Si9O3Se27 | 27.249 | 14 | −180530.55112 | 5.8295 6.3565 | −0.236 | 0.0008 |
| Our DFT code | r2scan+rvv10 | 500 | Zr6Si9O3Se27 | 27.238 | 14 | −180530.55114 | 5.8341 6.3608 | −0.232 | 0.0012 |
| Our DFT code | r2scan+rvv10 | 500 | Zr6Si9O3Se27 | 27.731 | 14 | −180530.45557 | 5.6360 6.1675 | −0.151 | 0.0004 |
| Our DFT code | r2scan+rvv10 | 500 | Zr6Si9O3Se27 | 27.815 | 14 | −180530.45714 | 5.6028 6.1355 | −0.157 | 0.0014 |
| Our DFT code | r2scan+rvv10 | 500 | Zr6Si9O3Se27 | 27.951 | 14 | −180530.46006 | 5.5480 6.0837 | −0.151 | 0.0019 |
| Our DFT code | r2scan+rvv10 | 500 | Zr6Si9O3Se27 | 28.171 | 14 | −180530.46076 | 5.4582 5.9990 | −0.169 | 0.0010 |
| Our DFT code | r2scan+rvv10 | 500 | Zr6Si9O3Se27 | 27.998 | 14 | −180530.46375 | 5.5285 6.0664 | −0.132 | 0.0018 |
| Our DFT code | r2scan+rvv10 | 500 | Zr6Si9O3Se27 | 27.979 | 14 | −180530.46476 | 5.5357 6.0737 | −0.117 | 0.0011 |
| Our DFT code | r2scan+rvv10 | 500 | Zr6Si9O3Se27 | 27.951 | 14 | −180530.46525 | 5.5470 6.0853 | −0.098 | 0.0022 |
